# Powder patterns and thermal motion: Yb2Os3S8O24, polymorph S8

DFT here is VASP in r²SCAN+rVV10.

The nominal charges in Yb2Os3S8O24 are Yb +2, Os +4, S +4 and O -2.

Conventional cell of polymorph S8 at 300 K, from DFT's static cell and the learned potential's expansion by zero-point and thermal motion together
| Space group | a (Å) | b | c | α (°) | β | γ |
| --- | --- | --- | --- | --- | --- | --- |
| P1 | 8.158 | 8.219 | 8.848 | 108.9 | 93.4 | 104.2 |

Its highest X-ray peaks from 2θ = 3.1° to 70°, simulated for a wavelength of 1.5406 Å and lines 0.12° wide, each given by the reflection that adds the most at its top, and how far the learned potential's own cell would shift that
| h k l | d (Å) | 2θ (°) | Peak's height (highest = 100) | Shift in 2θ (°) |
| --- | --- | --- | --- | --- |
| 0 1 −1 | 6.866 | 12.88 | 55 | 0.04 |
| 1 −1 1 | 5.533 | 16.01 | 100 | 0.10 |
| −1 1 1 | 4.663 | 19.02 | 68 | 0.07 |
| 1 1 −2 | 3.772 | 23.57 | 55 | 0.02 |
| 1 1 1 | 3.661 | 24.30 | 46 | 0.08 |
| 2 −2 0 | 3.181 | 28.03 | 44 | 0.19 |

Mean square displacements in S8 at 300 K, in the learned potential (Å²)
| O | S | Yb | Os |
| --- | --- | --- | --- |
| 0.0128 | 0.0090 | 0.0074 | 0.0063 |

Limits and warnings
Texture, absorption, anomalous scattering and diffuse scattering are left out.
The neutron pattern is the nuclei's alone, with no magnetic lines.
No separate long-range electric term is added to the phonons, so the splitting of longitudinal from transverse optical modes is missing at Γ and rough near it.
